# Phonons of S147 in DFT: Fr5Hg

Calculated with VASP (r²SCAN+rVV10) and phonopy.

## The displacements

| Run | Atom | Displacement (Å) | Energy above the undisplaced cell (meV) | Restoring force over displacement (eV/Å²) | Electronic steps |
| --- | --- | --- | --- | --- | --- |
| 1 | Hg 1 | 0.0200 −0.0001 0.0003 | 0.42 | 2.149 | 5 |
| 2 | Hg 1 | −0.0096 0.0175 −0.0003 | 0.82 | 1.750 | 16 |
| 3 | Hg 1 | 0.0004 −0.0000 0.0200 | 0.20 | 1.053 | 22 |
| 4 | Hg 3 | 0.0200 −0.0001 0.0003 | 0.04 | 2.115 | 21 |
| 5 | Hg 3 | −0.0096 0.0175 −0.0003 | −0.06 | 1.783 | 15 |
| 6 | Hg 3 | 0.0004 −0.0000 0.0200 | 0.18 | 1.092 | 18 |
| 7 | Hg 5 | 0.0200 −0.0001 0.0003 | 0.37 | 1.978 | 17 |
| 8 | Hg 5 | −0.0096 0.0175 −0.0003 | 0.75 | 1.777 | 5 |
| 9 | Hg 5 | 0.0004 −0.0000 0.0200 | 0.35 | 1.065 | 15 |
| 10 | Hg 7 | 0.0200 −0.0001 0.0003 | 0.86 | 2.026 | 40 |
| 11 | Hg 7 | −0.0096 0.0175 −0.0003 | −0.11 | 1.781 | 15 |
| 12 | Hg 7 | 0.0004 −0.0000 0.0200 | −0.11 | 1.000 | 21 |
| 13 | Fr 9 | 0.0200 −0.0001 0.0003 | 0.22 | 0.311 | 5 |
| 14 | Fr 9 | −0.0096 0.0175 −0.0003 | 0.07 | 0.299 | 5 |
| 15 | Fr 9 | 0.0004 −0.0000 0.0200 | 0.01 | 0.300 | 5 |
| 16 | Fr 11 | 0.0200 −0.0001 0.0003 | −0.11 | 0.310 | 5 |
| 17 | Fr 11 | −0.0096 0.0175 −0.0003 | −0.04 | 0.294 | 5 |
| 18 | Fr 11 | 0.0004 −0.0000 0.0200 | −0.01 | 0.294 | 19 |
| 19 | Fr 13 | 0.0200 −0.0001 0.0003 | 0.17 | 0.312 | 5 |
| 20 | Fr 13 | −0.0096 0.0175 −0.0003 | −0.10 | 0.293 | 15 |
| 21 | Fr 13 | 0.0004 −0.0000 0.0200 | 0.14 | 0.271 | 15 |
| 22 | Fr 15 | 0.0200 −0.0001 0.0003 | 0.13 | 0.314 | 5 |
| 23 | Fr 15 | −0.0096 0.0175 −0.0003 | 0.01 | 0.293 | 15 |
| 24 | Fr 15 | 0.0004 −0.0000 0.0200 | 0.20 | 0.279 | 15 |
| 25 | Fr 17 | 0.0200 −0.0001 0.0003 | 0.27 | 0.321 | 5 |
| 26 | Fr 17 | −0.0096 0.0175 −0.0003 | −0.09 | 0.300 | 5 |
| 27 | Fr 17 | 0.0004 −0.0000 0.0200 | −0.28 | 0.263 | 5 |
| 28 | Fr 19 | 0.0200 −0.0001 0.0003 | −0.01 | 0.312 | 15 |
| 29 | Fr 19 | −0.0096 0.0175 −0.0003 | −0.00 | 0.303 | 15 |
| 30 | Fr 19 | 0.0004 −0.0000 0.0200 | 0.06 | 0.285 | 5 |
| 31 | Fr 21 | 0.0200 −0.0001 0.0003 | −0.18 | 0.970 | 15 |
| 32 | Fr 21 | −0.0096 0.0175 −0.0003 | 0.29 | 0.839 | 15 |
| 33 | Fr 21 | 0.0004 −0.0000 0.0200 | −0.22 | 1.265 | 40 |
| 34 | Fr 23 | 0.0200 −0.0001 0.0003 | 0.48 | 0.944 | 15 |
| 35 | Fr 23 | −0.0096 0.0175 −0.0003 | −0.01 | 0.831 | 5 |
| 36 | Fr 23 | 0.0004 −0.0000 0.0200 | 0.64 | 1.262 | 15 |
| 37 | Fr 25 | 0.0200 −0.0001 0.0003 | 0.05 | 0.311 | 15 |
| 38 | Fr 25 | −0.0096 0.0175 −0.0003 | 0.15 | 0.299 | 15 |
| 39 | Fr 25 | 0.0004 −0.0000 0.0200 | −0.24 | 0.288 | 16 |
| 40 | Fr 27 | 0.0200 −0.0001 0.0003 | 0.17 | 0.318 | 15 |
| 41 | Fr 27 | −0.0096 0.0175 −0.0003 | 0.02 | 0.307 | 15 |
| 42 | Fr 27 | 0.0004 −0.0000 0.0200 | 0.14 | 0.259 | 5 |
| 43 | Fr 29 | 0.0200 −0.0001 0.0003 | 0.12 | 0.305 | 5 |
| 44 | Fr 29 | −0.0096 0.0175 −0.0003 | 0.13 | 0.295 | 15 |
| 45 | Fr 29 | 0.0004 −0.0000 0.0200 | 0.20 | 0.279 | 5 |
| 46 | Fr 31 | 0.0200 −0.0001 0.0003 | 0.17 | 0.308 | 5 |
| 47 | Fr 31 | −0.0096 0.0175 −0.0003 | 0.09 | 0.287 | 5 |
| 48 | Fr 31 | 0.0004 −0.0000 0.0200 | −0.22 | 0.271 | 5 |
| 49 | Fr 33 | 0.0200 −0.0001 0.0003 | 0.06 | 0.313 | 19 |
| 50 | Fr 33 | −0.0096 0.0175 −0.0003 | 0.39 | 0.286 | 15 |
| 51 | Fr 33 | 0.0004 −0.0000 0.0200 | 0.15 | 0.244 | 5 |
| 52 | Fr 35 | 0.0200 −0.0001 0.0003 | −0.09 | 0.311 | 5 |
| 53 | Fr 35 | −0.0096 0.0175 −0.0003 | 0.04 | 0.294 | 5 |
| 54 | Fr 35 | 0.0004 −0.0000 0.0200 | 0.02 | 0.288 | 15 |
| 55 | Fr 37 | 0.0200 −0.0001 0.0003 | 0.14 | 0.315 | 40 |
| 56 | Fr 37 | −0.0096 0.0175 −0.0003 | −0.14 | 0.300 | 15 |
| 57 | Fr 37 | 0.0004 −0.0000 0.0200 | −0.09 | 0.267 | 5 |
| 58 | Fr 39 | 0.0200 −0.0001 0.0003 | −0.03 | 0.309 | 5 |
| 59 | Fr 39 | −0.0096 0.0175 −0.0003 | 0.13 | 0.306 | 5 |
| 60 | Fr 39 | 0.0004 −0.0000 0.0200 | −0.48 | 0.292 | 5 |
| 61 | Fr 41 | 0.0200 −0.0001 0.0003 | 0.59 | 0.927 | 23 |
| 62 | Fr 41 | −0.0096 0.0175 −0.0003 | 0.29 | 0.824 | 16 |
| 63 | Fr 41 | 0.0004 −0.0000 0.0200 | 0.55 | 1.221 | 19 |
| 64 | Fr 43 | 0.0200 −0.0001 0.0003 | −0.32 | 0.965 | 16 |
| 65 | Fr 43 | −0.0096 0.0175 −0.0003 | 0.48 | 0.872 | 15 |
| 66 | Fr 43 | 0.0004 −0.0000 0.0200 | 0.60 | 1.261 | 19 |
| 67 | Fr 45 | 0.0200 −0.0001 0.0003 | 0.10 | 0.314 | 5 |
| 68 | Fr 45 | −0.0096 0.0175 −0.0003 | 0.03 | 0.297 | 5 |
| 69 | Fr 45 | 0.0004 −0.0000 0.0200 | 0.44 | 0.285 | 5 |
| 70 | Fr 47 | 0.0200 −0.0001 0.0003 | 0.03 | 0.323 | 5 |
| 71 | Fr 47 | −0.0096 0.0175 −0.0003 | 0.17 | 0.299 | 15 |
| 72 | Fr 47 | 0.0004 −0.0000 0.0200 | 0.63 | 0.247 | 5 |
| 73 | Hg 1 | −0.0200 0.0001 −0.0003 | 0.48 | 2.074 | 15 |
| 74 | Hg 1 | 0.0096 −0.0175 0.0003 | −0.11 | 1.844 | 23 |
| 75 | Hg 1 | −0.0004 0.0000 −0.0200 | 0.22 | 1.191 | 20 |
| 76 | Hg 3 | −0.0200 0.0001 −0.0003 | 0.79 | 2.023 | 15 |
| 77 | Hg 3 | 0.0096 −0.0175 0.0003 | 0.77 | 1.878 | 15 |
| 78 | Hg 3 | −0.0004 0.0000 −0.0200 | 0.21 | 0.975 | 5 |
| 79 | Hg 5 | −0.0200 0.0001 −0.0003 | 0.41 | 1.999 | 5 |
| 80 | Hg 5 | 0.0096 −0.0175 0.0003 | −0.08 | 1.774 | 18 |
| 81 | Hg 5 | −0.0004 0.0000 −0.0200 | 0.19 | 1.053 | 15 |
| 82 | Hg 7 | −0.0200 0.0001 −0.0003 | −0.06 | 2.051 | 40 |
| 83 | Hg 7 | 0.0096 −0.0175 0.0003 | 0.88 | 1.789 | 15 |
| 84 | Hg 7 | −0.0004 0.0000 −0.0200 | 0.49 | 1.102 | 25 |
| 85 | Fr 9 | −0.0200 0.0001 −0.0003 | −0.05 | 0.318 | 5 |
| 86 | Fr 9 | 0.0096 −0.0175 0.0003 | 0.02 | 0.290 | 40 |
| 87 | Fr 9 | −0.0004 0.0000 −0.0200 | 0.12 | 0.304 | 15 |
| 88 | Fr 11 | −0.0200 0.0001 −0.0003 | 0.28 | 0.310 | 5 |
| 89 | Fr 11 | 0.0096 −0.0175 0.0003 | 0.17 | 0.292 | 5 |
| 90 | Fr 11 | −0.0004 0.0000 −0.0200 | 0.12 | 0.281 | 15 |
| 91 | Fr 13 | −0.0200 0.0001 −0.0003 | −0.14 | 0.311 | 5 |
| 92 | Fr 13 | 0.0096 −0.0175 0.0003 | 0.24 | 0.298 | 15 |
| 93 | Fr 13 | −0.0004 0.0000 −0.0200 | −0.04 | 0.286 | 5 |
| 94 | Fr 15 | −0.0200 0.0001 −0.0003 | 0.00 | 0.307 | 18 |
| 95 | Fr 15 | 0.0096 −0.0175 0.0003 | 0.11 | 0.291 | 15 |
| 96 | Fr 15 | −0.0004 0.0000 −0.0200 | −0.05 | 0.309 | 5 |
| 97 | Fr 17 | −0.0200 0.0001 −0.0003 | −0.06 | 0.327 | 5 |
| 98 | Fr 17 | 0.0096 −0.0175 0.0003 | 0.21 | 0.300 | 5 |
| 99 | Fr 17 | −0.0004 0.0000 −0.0200 | 0.32 | 0.278 | 5 |
| 100 | Fr 19 | −0.0200 0.0001 −0.0003 | 0.19 | 0.309 | 15 |
| 101 | Fr 19 | 0.0096 −0.0175 0.0003 | 0.12 | 0.306 | 5 |
| 102 | Fr 19 | −0.0004 0.0000 −0.0200 | 0.11 | 0.300 | 5 |
| 103 | Fr 21 | −0.0200 0.0001 −0.0003 | 0.60 | 0.968 | 15 |
| 104 | Fr 21 | 0.0096 −0.0175 0.0003 | 0.06 | 0.842 | 15 |
| 105 | Fr 21 | −0.0004 0.0000 −0.0200 | 0.73 | 1.287 | 40 |
| 106 | Fr 23 | −0.0200 0.0001 −0.0003 | −0.08 | 0.948 | 15 |
| 107 | Fr 23 | 0.0096 −0.0175 0.0003 | 0.36 | 0.821 | 16 |
| 108 | Fr 23 | −0.0004 0.0000 −0.0200 | −0.08 | 1.228 | 15 |
| 109 | Fr 25 | −0.0200 0.0001 −0.0003 | 0.08 | 0.304 | 15 |
| 110 | Fr 25 | 0.0096 −0.0175 0.0003 | −0.01 | 0.295 | 5 |
| 111 | Fr 25 | −0.0004 0.0000 −0.0200 | 0.37 | 0.259 | 5 |
| 112 | Fr 27 | −0.0200 0.0001 −0.0003 | −0.03 | 0.329 | 5 |
| 113 | Fr 27 | 0.0096 −0.0175 0.0003 | 0.13 | 0.304 | 15 |
| 114 | Fr 27 | −0.0004 0.0000 −0.0200 | −0.02 | 0.256 | 5 |
| 115 | Fr 29 | −0.0200 0.0001 −0.0003 | 0.04 | 0.306 | 15 |
| 116 | Fr 29 | 0.0096 −0.0175 0.0003 | −0.00 | 0.295 | 5 |
| 117 | Fr 29 | −0.0004 0.0000 −0.0200 | −0.09 | 0.298 | 5 |
| 118 | Fr 31 | −0.0200 0.0001 −0.0003 | −0.03 | 0.323 | 18 |
| 119 | Fr 31 | 0.0096 −0.0175 0.0003 | 0.11 | 0.291 | 5 |
| 120 | Fr 31 | −0.0004 0.0000 −0.0200 | 0.35 | 0.256 | 17 |
| 121 | Fr 33 | −0.0200 0.0001 −0.0003 | 0.08 | 0.307 | 15 |
| 122 | Fr 33 | 0.0096 −0.0175 0.0003 | −0.23 | 0.295 | 5 |
| 123 | Fr 33 | −0.0004 0.0000 −0.0200 | −0.03 | 0.287 | 15 |
| 124 | Fr 35 | −0.0200 0.0001 −0.0003 | 0.19 | 0.310 | 5 |
| 125 | Fr 35 | 0.0096 −0.0175 0.0003 | 0.16 | 0.294 | 15 |
| 126 | Fr 35 | −0.0004 0.0000 −0.0200 | 0.14 | 0.285 | 15 |
| 127 | Fr 37 | −0.0200 0.0001 −0.0003 | 0.00 | 0.313 | 5 |
| 128 | Fr 37 | 0.0096 −0.0175 0.0003 | 0.24 | 0.298 | 23 |
| 129 | Fr 37 | −0.0004 0.0000 −0.0200 | 0.26 | 0.295 | 5 |
| 130 | Fr 39 | −0.0200 0.0001 −0.0003 | 0.11 | 0.292 | 18 |
| 131 | Fr 39 | 0.0096 −0.0175 0.0003 | 0.00 | 0.304 | 15 |
| 132 | Fr 39 | −0.0004 0.0000 −0.0200 | 0.63 | 0.291 | 5 |
| 133 | Fr 41 | −0.0200 0.0001 −0.0003 | −0.23 | 0.922 | 5 |
| 134 | Fr 41 | 0.0096 −0.0175 0.0003 | 0.11 | 0.826 | 15 |
| 135 | Fr 41 | −0.0004 0.0000 −0.0200 | −0.06 | 1.257 | 15 |
| 136 | Fr 43 | −0.0200 0.0001 −0.0003 | 0.75 | 0.965 | 15 |
| 137 | Fr 43 | 0.0096 −0.0175 0.0003 | −0.15 | 0.873 | 5 |
| 138 | Fr 43 | −0.0004 0.0000 −0.0200 | −0.14 | 1.238 | 14 |
| 139 | Fr 45 | −0.0200 0.0001 −0.0003 | 0.10 | 0.317 | 5 |
| 140 | Fr 45 | 0.0096 −0.0175 0.0003 | −0.00 | 0.291 | 5 |
| 141 | Fr 45 | −0.0004 0.0000 −0.0200 | −0.34 | 0.286 | 5 |
| 142 | Fr 47 | −0.0200 0.0001 −0.0003 | 0.13 | 0.315 | 15 |
| 143 | Fr 47 | 0.0096 −0.0175 0.0003 | −0.08 | 0.305 | 5 |
| 144 | Fr 47 | −0.0004 0.0000 −0.0200 | −0.51 | 0.282 | 15 |

## The run that the report quotes

```
       N       E                     dE             d eps       ncg     rms          rms(c)
DAV:   1    -0.286970671062E+04   -0.28697E+04   -0.24239E-04  2464   0.143E-02    0.504E-02
DAV:   2    -0.286970668274E+04    0.27879E-04   -0.49798E-05  2272   0.105E-02    0.396E-02
DAV:   3    -0.286970666458E+04    0.18164E-04   -0.51737E-05  2016   0.798E-03    0.950E-03
DAV:   4    -0.286970666521E+04   -0.63807E-06   -0.90278E-06  1984   0.610E-03    0.441E-03
DAV:   5    -0.286970666567E+04   -0.45491E-06   -0.29790E-06  1800   0.534E-03
   1 F= -.28697067E+04 E0= -.28695664E+04  d E =-.280564E+00
```

```
  FREE ENERGIE OF THE ION-ELECTRON SYSTEM (eV)
  ---------------------------------------------------
  free  energy   TOTEN  =     -2869.70666567 eV

  energy  without entropy=    -2869.42610206  energy(sigma->0) =    -2869.56638386
 POSITION                                       TOTAL-FORCE (eV/Angst)
 -----------------------------------------------------------------------------------
      1.65201      7.59192     14.80930        -0.043405     -0.026483     -0.000915
     -3.63937      7.60611     14.72619        -0.000296     -0.026647      0.000923
      1.57455      1.22032     14.91986         0.017268      0.035753      0.000115
      6.84592      1.20618     15.00266         0.018898      0.035635      0.000172
      4.22377      2.82905     14.95160         0.001412     -0.024158     -0.003155
     -1.04761      2.84319     14.86880         0.001370     -0.023817     -0.003067
      4.26823      5.97801     14.86482        -0.009437      0.009375      0.014659
     -1.00314      5.99215     14.78202        -0.009861      0.024931      0.014427
      3.84749      0.50104     39.38255        -0.006871     -0.005334      0.004103
      9.11886      0.48690     39.46535        -0.006876     -0.005339      0.004103
      3.23293      7.13103     43.81232         0.009907      0.011610      0.002656
     -2.03845      7.14517     43.72952         0.009925      0.011619      0.002637
      1.62825      1.49957     30.43512        -0.008752      0.006179     -0.004248
      6.89963      1.48543     30.51793        -0.008701      0.006165     -0.004262
      1.35879      8.03551     34.85979        -0.001968      0.001479     -0.006695
      6.63017      8.02137     34.94259        -0.001988      0.001476     -0.006688
      4.53390      2.44144     21.49859        -0.008106      0.004997      0.013576
     -0.73747      2.45558     21.41579        -0.008099      0.004947      0.013615
      4.25090      9.03680     25.95078         0.004498      0.005816      0.001387
     -1.02048      9.05094     25.86798         0.004517      0.005771      0.001348
      4.19336      9.15720     17.20358         0.026160      0.008469      0.027894
     -1.07801      9.17134     17.12077         0.025725      0.003086      0.019594
      4.32687      9.15867     12.49669        -0.010460      0.004265     -0.023154
     -0.94451      9.17281     12.41388        -0.010565     -0.001065     -0.014884
      2.13209      4.37896      3.62888         0.000074     -0.004651      0.017872
      7.40347      4.36482      3.71168         0.000073     -0.004675      0.017897
      1.89462      1.43355      8.17577        -0.004808      0.000081     -0.000667
      7.16599      1.41941      8.25857        -0.004715      0.000074     -0.000660
      1.10524      5.27271     39.33661        -0.001322     -0.004601     -0.007858
      6.37661      5.25857     39.41941        -0.001303     -0.004602     -0.007856
      6.00053      2.35333     43.84944        -0.004596     -0.003622      0.014309
      0.72916      2.36747     43.76663        -0.004603     -0.003573      0.014296
      4.24141      6.27599     30.42931         0.000156     -0.016631     -0.005289
     -1.02997      6.29013     30.34651         0.000177     -0.016653     -0.005235
      3.86171      3.26679     34.91809         0.008149      0.009570      0.001644
      9.13308      3.25265     35.00089         0.008165      0.009559      0.001692
      1.87744      7.23080     21.49857        -0.003483      0.008572      0.006123
     -3.39394      7.24494     21.41577        -0.003580      0.008558      0.006161
      1.59225      4.27535     25.85495         0.003072      0.000059      0.026819
      6.86363      4.26121     25.93776         0.003084      0.000062      0.026795
      1.59886      4.46645     17.24317        -0.018561     -0.016262     -0.015383
      6.87024      4.45231     17.32598        -0.018000     -0.016209     -0.015461
      1.61957      4.36210     12.51697         0.025928     -0.001487     -0.019871
      6.89095      4.34796     12.59977         0.026479     -0.001568     -0.019995
      4.78361      9.11524      3.74755        -0.001350     -0.000569     -0.018559
     -0.48777      9.12938      3.66475        -0.001365     -0.000600     -0.018534
      4.45579      6.17032      8.28526         0.004011     -0.004730     -0.026111
     -0.81558      6.18446      8.20245         0.004021     -0.004833     -0.026266
 -----------------------------------------------------------------------------------
    total drift:                               -0.000535     -0.002820     -0.001651
```

## Frequencies at the wave vectors that the supercell holds, in THz

(0.500, 0.500, 0.000): 0.19 0.25 0.28 0.29 0.32 0.33 0.34 0.35 0.36 0.36 0.38 0.39 0.41 0.42 0.43 0.46 0.46 0.47 0.47 0.48 0.50 0.50 0.51 0.53 0.54 0.55 0.56 0.58 0.59 0.60 0.60 0.62 0.65 0.66 0.78 0.79 0.82 0.83 0.83 0.84 0.84 0.84 0.85 0.86 0.86 0.86 0.87 0.87 0.88 0.89 0.89 0.89 0.90 0.90 0.90 0.92 1.01 1.01 1.04 1.04 1.06 1.07 1.21 1.21 1.36 1.37 1.46 1.48 1.86 1.88 1.99 2.00
